# Charges and bonding: Cs7K6Rb7Tl7N9, polymorph F1

Calculated with VASP (r²SCAN+rVV10 and r²SCAN).

The nominal charges in Cs7K6Rb7Tl7N9 are Cs +1, K +1, Rb +1, Tl +1 and N -3.

Charges and bonding of Cs7K6Rb7Tl7N9 in polymorph F1
Orderings: F1-232 (P1), 36 atoms, standing for 53% of the weight at 300 K; F1-557 (P1), 36 atoms, standing for 26% of the weight at 300 K; F1-1 (P1), 36 atoms, standing for 13% of the weight at 300 K; F1-950 (P1), 36 atoms, standing for 7% of the weight at 300 K
Each share includes any other orderings that were assigned to it
Method: Bader basins of the density in r²SCAN with rVV10, by critic2
Means are weighted over the orderings

Bader charges (e) and basin volumes (Å³), as each element's mean (± is the change with lighter settings, and at least 0.01)
Cs: +0.63 ± 0.01, nominal charge +1, volume 49.5, sites from +0.36 to +0.71
Rb: +0.42 ± 0.01, nominal charge +1, volume 57.7, sites from -0.38 to +0.77
K: +0.13 ± 0.01, nominal charge +1, volume 68.9, sites from -0.74 to +0.77
Tl: -0.66 ± 0.01, nominal charge +1, volume 47.4, sites from -0.76 to -0.55
N: -0.38 ± 0.01, nominal charge -3, volume 18.4, sites from -0.53 to -0.22
Nominal charges are assumed with the formula, for every polymorph alike, and need not be this structure's oxidation states

Hirshfeld charges (e), as each element's mean
Cs +0.21, Rb +0.11, K +0.07, Tl -0.19, N -0.15

Least density on the line between neighbours (e/Å³), as a mean, with their mean distance and the ELF there
N–N: 3.82 at 1.17 Å, ELF 0.82
Tl–Tl: 0.17 at 3.23 Å, ELF 0.24
Cs–N: 0.09 at 3.16 Å, ELF 0.04
Rb–N: 0.09 at 2.97 Å, ELF 0.03
K–Tl: 0.06 at 3.66 Å, ELF 0.05
Cs–Tl: 0.05 at 3.98 Å, ELF 0.06
Rb–Tl: 0.05 at 3.91 Å, ELF 0.05
Cs–Cs: 0.02 at 4.24 Å, ELF 0.01

Range of the smooth density's electrostatic energy at the nuclei, among each element's sites (eV; not core levels: no exchange, correlation or one-centre terms)
F1-232 (P1): Cs 0.83, Rb 0.58, K 0.50, Tl 0.08, N 3.85
F1-557 (P1): Cs 0.70, Rb 0.49, K 0.54, Tl 0.09, N 3.82
F1-1 (P1): Cs 0.70, Rb 0.52, K 0.53, Tl 0.09, N 3.86
F1-950 (P1): Cs 0.72, Rb 0.72, K 0.44, Tl 0.11, N 3.82

Wall time and hardware
Rough PBE steps, only to start the orbitals (for the charges), in VASP at 600 eV, 36 atoms of F1-232 (P1), 22 k-points, 200 bands: 1320 s on 16 CPU cores (AMD EPYC)
r²SCAN+rVV10, self-consistent (for the charges), in VASP at 600 eV, 36 atoms of F1-232 (P1), 22 k-points, 200 bands: 7714 s on 16 CPU cores (AMD EPYC)
r²SCAN+rVV10, ELF of converged orbitals (for the charges), in VASP at 600 eV, 36 atoms of F1-232 (P1), 22 k-points, 200 bands: 25 s on 16 CPU cores (AMD EPYC)
Rough PBE steps, only to start the orbitals (for the charges' error bars), in VASP at 500 eV, 36 atoms of F1-232 (P1), 5 k-points, 200 bands: 413 s on 16 CPU cores (AMD EPYC)
r²SCAN, self-consistent (for the charges' error bars), in VASP at 500 eV, 36 atoms of F1-232 (P1), 5 k-points, 200 bands: 732 s on 16 CPU cores (AMD EPYC)
Rough PBE steps, only to start the orbitals (for the charges), in VASP at 600 eV, 36 atoms of F1-557 (P1), 20 k-points, 200 bands: 1866 s on 16 CPU cores (AMD EPYC)
r²SCAN+rVV10, self-consistent (for the charges), in VASP at 600 eV, 36 atoms of F1-557 (P1), 20 k-points, 200 bands: 10887 s on 16 CPU cores (AMD EPYC)
r²SCAN+rVV10, ELF of converged orbitals (for the charges), in VASP at 600 eV, 36 atoms of F1-557 (P1), 20 k-points, 200 bands: 55 s on 16 CPU cores (AMD EPYC)
Rough PBE steps, only to start the orbitals (for the charges' error bars), in VASP at 500 eV, 36 atoms of F1-557 (P1), 5 k-points, 200 bands: 598 s on 16 CPU cores (AMD EPYC)
r²SCAN, self-consistent (for the charges' error bars), in VASP at 500 eV, 36 atoms of F1-557 (P1), 5 k-points, 200 bands: 1214 s on 16 CPU cores (AMD EPYC)
Rough PBE steps, only to start the orbitals (for the charges), in VASP at 600 eV, 36 atoms of F1-1 (P1), 22 k-points, 200 bands: 1151 s on 16 CPU cores (AMD EPYC)
r²SCAN+rVV10, self-consistent (for the charges), in VASP at 600 eV, 36 atoms of F1-1 (P1), 22 k-points, 200 bands: 7804 s on 16 CPU cores (AMD EPYC)
r²SCAN+rVV10, ELF of converged orbitals (for the charges), in VASP at 600 eV, 36 atoms of F1-1 (P1), 22 k-points, 200 bands: 30 s on 16 CPU cores (AMD EPYC)
Rough PBE steps, only to start the orbitals (for the charges' error bars), in VASP at 500 eV, 36 atoms of F1-1 (P1), 5 k-points, 200 bands: 329 s on 16 CPU cores (AMD EPYC)
r²SCAN, self-consistent (for the charges' error bars), in VASP at 500 eV, 36 atoms of F1-1 (P1), 5 k-points, 200 bands: 1052 s on 16 CPU cores (AMD EPYC)
Rough PBE steps, only to start the orbitals (for the charges; the 2 starts that it took to settle the electrons), in VASP at 600 eV, 36 atoms of F1-950 (P1), 20 k-points, 200 bands: 5186 s on 16 CPU cores (AMD EPYC)
r²SCAN+rVV10, self-consistent (for the charges; the 2 passes that it took to settle the electrons), in VASP at 600 eV, 36 atoms of F1-950 (P1), 20 k-points, 200 bands: 16885 s on 16 CPU cores (AMD EPYC)
r²SCAN+rVV10, ELF of converged orbitals (for the charges), in VASP at 600 eV, 36 atoms of F1-950 (P1), 20 k-points, 200 bands: 33 s on 16 CPU cores (AMD EPYC)
Rough PBE steps, only to start the orbitals (for the charges' error bars), in VASP at 500 eV, 36 atoms of F1-950 (P1), 5 k-points, 200 bands: 388 s on 16 CPU cores (AMD EPYC)
r²SCAN, self-consistent (for the charges' error bars), in VASP at 500 eV, 36 atoms of F1-950 (P1), 5 k-points, 200 bands: 730 s on 16 CPU cores (AMD EPYC)
Bader basins in critic2, 36 atoms of F1-232 (P1), grid 128×144×360: 16.3 s with 16 CPU threads (AMD EPYC)
Hirshfeld charges in critic2, 36 atoms of F1-232 (P1), grid 128×144×360: 34.0 s with 16 CPU threads (AMD EPYC)
Bader basins in critic2, 36 atoms of F1-557 (P1), grid 128×144×360: 34.4 s with 16 CPU threads (AMD EPYC)
Hirshfeld charges in critic2, 36 atoms of F1-557 (P1), grid 128×144×360: 62.8 s with 16 CPU threads (AMD EPYC)
Bader basins in critic2, 36 atoms of F1-1 (P1), grid 128×144×360: 22.3 s with 16 CPU threads (AMD EPYC)
Hirshfeld charges in critic2, 36 atoms of F1-1 (P1), grid 128×144×360: 42.6 s with 16 CPU threads (AMD EPYC)
Bader basins in critic2, 36 atoms of F1-950 (P1), grid 128×144×360: 22.5 s with 16 CPU threads (AMD EPYC)
Hirshfeld charges in critic2, 36 atoms of F1-950 (P1), grid 128×144×360: 50.3 s with 16 CPU threads (AMD EPYC)
